# A search for the first reaction for S43: K2CrPdO5

Its self-consistent runs, the preliminary ones and those for corrections included. Energies and band edges depend on the cutoff and k-points, and different programs and functionals share no zero
| Program | Functional | Cutoff (eV) | Cell | Å³/atom | k-points | Energy (eV) | Pressure (GPa) | Largest force (eV/Å) |
| --- | --- | --- | --- | --- | --- | --- | --- | --- |
| VASP | r2scan+rvv10 (spin) | 500 | Pd2O2 | 12.539 | 18 | −56.13627 |  | 0.0000 |
| VASP | r2scan+rvv10 | 600 | Pd2O2 | 12.369 | 24 | −56.15381 | 0.167 | 0.0000 |
| VASP | r2scan+rvv10 (spin) | 500 | Pd2O2 | 12.369 | 40 | −56.13822 |  | 0.0000 |
| VASP | r2scan+rvv10 | 500 | Pd2O2 | 12.369 | 40 | −56.13822 |  | 0.0000 |
| VASP | r2scan+rvv10 (spin) | 500 | Pd4O4 | 12.369 | 20 | −112.27782 |  | 0.0000 |
| VASP | r2scan+rvv10 | 600 | Pd2O2 | 12.369 | 216 | −56.14972 | 0.126 | 0.0000 |
| VASP | r2scan+rvv10 (spin) | 500 | K8Cr4O16 | 16.925 | 6 | −284.39742 |  | 0.3040 |
| VASP | r2scan+rvv10 | 600 | K8Cr4O16 | 15.991 | 5 | −284.65547 | 0.025 | 0.0145 |
| VASP | r2scan+rvv10 | 600 | K8Cr4O16 | 15.991 | 16 | −284.65645 | −0.056 | 0.0129 |
| VASP | r2scan+rvv10 | 600 | C1O2 | 650.000 | 1 | −25.19197 | −0.000 | 0.0070 |
| VASP | r2scan+rvv10 | 600 | C1O2 | 650.000 | 1 | −25.19196 | −0.000 | 0.0071 |
| VASP | r2scan+rvv10 (spin) | 500 | C4O8 | 17.268 | 4 | −101.83379 |  | 0.3835 |
| VASP | r2scan+rvv10 | 600 | C4O8 | 13.412 | 4 | −102.13509 | −0.075 | 0.0238 |
| VASP | r2scan+rvv10 | 600 | C4O8 | 13.446 | 4 | −102.13466 | −0.008 | 0.0006 |
| VASP | r2scan+rvv10 | 600 | C4O8 | 13.446 | 15 | −102.13500 | −0.185 | 0.0004 |
| VASP | r2scan+rvv10 (spin) | 500 | C4O8 | 14.733 | 6 | −102.00402 |  | 0.3249 |
| VASP | r2scan+rvv10 | 600 | C4O8 | 13.441 | 4 | −102.13432 | −0.038 | 0.0099 |
| VASP | r2scan+rvv10 | 600 | C4O8 | 13.441 | 15 | −102.13514 | −0.208 | 0.0097 |
| VASP | r2scan+rvv10 (spin) | 500 | C2O4 | 14.759 | 18 | −50.96311 |  | 0.3321 |
| VASP | r2scan+rvv10 | 600 | C2O4 | 13.429 | 15 | −51.01568 | −0.078 | 0.0307 |
| VASP | r2scan+rvv10 | 600 | C2O4 | 13.429 | 60 | −51.01582 | −0.232 | 0.0301 |
| VASP | r2scan+rvv10 (spin) | 500 | K4O10C4 | 13.971 | 10 | −162.16899 |  | 0.1249 |
| VASP | r2scan+rvv10 | 600 | K4O10C4 | 13.532 | 8 | −162.25308 | 0.024 | 0.0182 |
| VASP | r2scan+rvv10 | 600 | K4O10C4 | 13.532 | 30 | −162.25296 | −0.071 | 0.0178 |
| VASP | r2scan+rvv10 (spin) | 500 | K4Cr4O14 | 16.791 | 8 | −224.31419 |  | 0.4076 |
| VASP | r2scan+rvv10 | 600 | K4Cr4O14 | 15.516 | 6 | −224.60655 | 0.038 | 0.0200 |
| VASP | r2scan+rvv10 | 600 | K4Cr4O14 | 15.516 | 21 | −224.60678 | 0.022 | 0.0200 |
| VASP | r2scan+rvv10 (spin) | 500 | K8Cr8O28 | 16.521 | 6 | −448.78316 |  | 0.4429 |
| VASP | r2scan+rvv10 | 600 | K8Cr8O28 | 15.633 | 5 | −449.14123 | 0.032 | 0.0137 |
| VASP | r2scan+rvv10 | 600 | K8Cr8O28 | 15.633 | 18 | −449.13988 | −0.016 | 0.0111 |
| VASP | r2scan+rvv10 (spin) | 500 | K2Pd1C2O6 | 14.358 | 13 | −108.99739 |  | 0.1500 |
| VASP | r2scan+rvv10 | 600 | K2Pd1C2O6 | 13.598 | 9 | −109.08661 | 0.005 | 0.0035 |
| VASP | r2scan+rvv10 | 600 | K2Pd1C2O6 | 13.598 | 37 | −109.08664 | −0.036 | 0.0036 |
| VASP | r2scan+rvv10 (spin) | 500 | O6Pd4 | 11.331 | 12 | −124.41727 |  | 0.1339 |
| VASP | r2scan+rvv10 (spin) | 600 | O6Pd4 | 11.257 | 20 | −124.47525 | 0.006 | 0.0080 |
| VASP | r2scan+rvv10 | 500 | O6Pd4 | 11.257 | 27 | −124.45287 |  | 0.0371 |
| VASP | r2scan+rvv10 (spin) | 500 | O6Pd4 | 11.257 | 27 | −124.46443 |  | 0.0154 |
| VASP | r2scan+rvv10 (spin) | 500 | O6Pd4 | 11.257 | 27 | −124.46441 |  | 0.0153 |
| VASP | r2scan+rvv10 (spin) | 500 | O6Pd4 | 11.257 | 39 | −124.46430 |  | 0.0157 |
| VASP | r2scan+rvv10 (spin) | 500 | O6Pd4 | 11.257 | 27 | −124.46441 |  | 0.0158 |
| VASP | r2scan+rvv10 (spin) | 500 | O6Pd4 | 11.257 | 27 | −124.46441 |  | 0.0154 |
| VASP | r2scan+rvv10 (spin) | 500 | O12Pd8 | 11.257 | 18 | −248.89578 |  | 0.0445 |
| VASP | r2scan+rvv10 (spin) | 500 | O6Pd4 | 11.257 | 33 | −124.44726 |  | 0.0427 |
| VASP | r2scan+rvv10 (spin) | 500 | O6Pd4 | 11.257 | 33 | −124.44727 |  | 0.0419 |
| VASP | r2scan+rvv10 (spin) | 600 | O6Pd4 | 11.257 | 80 | −124.48722 | −0.026 | 0.0216 |
| VASP | r2scan+rvv10 (spin) | 500 | Pd2O4 | 10.492 | 20 | −68.25024 |  | 0.1609 |
| VASP | r2scan+rvv10 | 600 | Pd2O4 | 10.357 | 20 | −68.28384 | −0.029 | 0.0085 |
| VASP | r2scan+rvv10 | 600 | Pd2O4 | 10.357 | 84 | −68.28315 | −0.102 | 0.0099 |
| VASP | r2scan+rvv10 | 600 | Pd2O4 | 10.357 | 63 | −68.28325 | −0.104 | 0.0103 |
